# The study of a defect in HSE06 for S1: Er3Al4O4F13

Its self-consistent runs, the preliminary ones and those for corrections included. Energies and band edges depend on the cutoff and k-points, and different programs and functionals share no zero. A gap that is reported also takes in k-points off these meshes
| Program | Functional | Cutoff (eV) | Cell | Å³/atom | k-points | Energy (eV) | Band edges on its mesh (eV) | Pressure (GPa) | Largest force (eV/Å) |
| --- | --- | --- | --- | --- | --- | --- | --- | --- | --- |
| VASP | r2scan (4f in the core) | 600 | Er3Al4O4F13 | 11.108 | 23 | −287.84590 |  | 1.247 | 0.0318 |
| VASP | r2scan (4f in the core) | 600 | Er3Al4O4F13 | 11.108 | 85 | −287.84581 |  | 1.245 | 0.0321 |
| VASP | r2scan (4f in the core) | 600 | Er3Al4O4F13 | 11.108 | 85 | −287.84581 |  | 1.256 | 0.0322 |
| Our DFT code | hse06 (4f in the core) | 500 | Er3Al4O4F13 | 11.108 | 14 | −33718.99167 | 4.8452 12.6188 |  |  |
| VASP | r2scan (4f in the core) | 600 | Er3Al4O4F13 | 11.108 | 38 | −287.84579 |  | 1.247 | 0.0317 |
| VASP | r2scan (4f in the core) | 420 | Er3Al4O4F13 | 11.108 | 38 | −287.98144 |  | −4.476 | 0.0492 |
| VASP | r2scan+rvv10 (4f in the core) | 420 | Er3Al4O4F13 | 11.108 | 38 | −283.13709 |  | −5.669 | 0.0675 |
| VASP | hse06 (4f in the core) | 420 | Er3Al4O4F13 | 11.108 | 7 | −192.91026 |  |  |  |
| Our DFT code | hse06 (4f in the core) | 500 | Er3Al4O4F13 | 11.108 | 7 | −33718.99126 | 4.8576 12.6190 |  |  |
| Our DFT code | pbesol (4f in the core) | 500 | Er3Al4O4F13 | 11.108 | 23 | −39698.10802 | 5.9011 11.4396 | 1.440 | 0.2088 |
| Our DFT code | pbesol (4f in the core) | 500 | Er3Al4O4F13 | 11.108 | 85 | −39698.10800 | 5.9011 11.4396 | 1.440 | 0.2088 |
| Our DFT code | pbesol (4f in the core) | 500 | Er3Al4O4F13 | 11.108 | 85 | −39698.10800 | 5.9011 11.4396 |  |  |
| Our DFT code | pbesol (4f in the core) | 500 | Er3Al4O4F13 | 11.108 | 23 | −39698.10802 | 5.9010 11.4397 |  |  |

Its other runs
| Program | Run | Functional | Cutoff or basis | Atoms | k-mesh | Charge | Energy (eV) | Levels round the gap (eV) |
| --- | --- | --- | --- | --- | --- | --- | --- | --- |
| VASP | supercell | pbesol | 420 eV | 96 | one point |  | −660.56913 | 1.726 1.771 7.739 8.035 |
| VASP | supercell | pbesol | 420 eV | 96 | one point | +1 | −661.94560 | 1.692 1.802 7.645 8.007 |
| VASP | supercell | pbesol | 420 eV | 96 | one point | +1 | −662.01712 | 1.728 1.802 7.687 7.997 |
| VASP | supercell | pbesol | 420 eV | 96 | one point | +1 | −661.57022 | 1.687 1.804 7.636 8.000 |
| VASP | supercell | pbesol | 420 eV | 96 | one point | -1 | −646.75770 | 1.745 7.571 7.965 8.054 |
| VASP | supercell | pbesol | 420 eV | 96 | one point | -1 | −648.46039 | 1.750 4.443 7.756 7.908 |
| VASP | supercell | pbesol | 420 eV | 96 | one point | -1 | −649.02147 | 1.912 3.994 7.817 7.985 |
| VASP | supercell | pbesol | 420 eV | 96 | one point | -1 | −647.32365 | 1.755 6.301 7.791 7.954 |
| VASP | supercell | pbesol | 420 eV | 96 | one point | -1 | −646.76209 | 1.738 7.570 7.946 8.045 |
| VASP | supercell | pbesol | 420 eV | 96 | one point | +1 | −662.01870 | 1.736 1.799 7.686 7.993 |
| VASP | supercell | pbesol | 420 eV | 96 | one point |  | −654.39893 | 1.758 7.553 7.869 7.975; 1.710 1.764 7.695 8.068 |
| VASP | supercell | pbesol | 420 eV | 96 | one point |  | −654.42821 | 1.879 6.333 7.834 7.976; 1.742 1.914 7.381 7.938 |
| VASP | supercell | pbesol | 420 eV | 96 | one point |  | −654.40538 | 1.756 7.516 7.838 7.973; 1.712 1.761 7.700 8.052 |
| VASP | supercell | r2scan+rvv10 | 420 eV | 96 | one point |  | −1132.60480 | 1.381 1.429 8.097 8.243 |
| VASP | supercell | r2scan+rvv10 | 420 eV | 96 | one point | +1 | −1134.43329 | 1.391 1.460 8.045 8.199 |
| VASP | supercell | r2scan+rvv10 | 420 eV | 96 | one point | -1 | −1120.48464 | 1.407 4.386 8.090 8.157 |
| VASP | supercell | r2scan+rvv10 | 420 eV | 96 | one point |  | −1126.63720 | 1.560 5.976 8.093 8.171; 1.411 1.604 7.813 8.149 |
